# Searches of neighbouring compositions: Eu3Nb4CrO16

DFT here is VASP in r²SCAN+rVV10. “The potential” is a learned interatomic potential.

The lowest states of the two searches for Eu2Nb5Cr3O20, in the potential:
group  atoms  Å³/atom  meV/atom
P-1       60    11.40       0.0
P-1       60    11.38       2.2
P-1       60    11.38       2.2
P-1       60    11.38       3.2
P-1       60    11.38       3.2
P-1       60    11.37      10.3
P-1       60    11.39      12.2
P-1       60    11.39      12.2
P-1       60    11.41      12.9
P-1       60    11.42      12.9
P1        60    11.42      14.2
P1        60    11.44      14.5

The lowest of them:
P-1; a 7.577, b 8.854, c 11.057, α 79.0, β 70.0, γ 84.9
Eu 2i 0.052 0.703 0.396
Eu 2i 0.542 0.690 0.403
Nb 2i 0.899 0.782 0.089
Nb 2i 0.700 0.621 0.709
Nb 2i 0.707 0.969 0.535
Nb 2i 0.473 0.831 0.078
Nb 2i 0.119 0.568 0.738
Cr 2i 0.296 0.868 0.819
Cr 2i 0.314 0.544 0.979
Cr 2i 0.079 0.056 0.221
O 2i 0.424 0.980 0.624
O 2i 0.117 0.777 0.758
O 2i 0.449 0.942 0.916
O 2i 0.488 0.623 0.049
O 2i 0.157 0.738 0.994
O 2i 0.162 0.458 0.896
O 2i 0.451 0.676 0.807
O 2i 0.179 0.440 0.157
O 2i 0.215 0.163 0.042
O 2i 0.909 0.976 0.141
O 2i 0.227 0.137 0.313
O 2i 0.265 0.833 0.451
O 2i 0.931 0.952 0.392
O 2i 0.890 0.671 0.266
O 2i 0.236 0.865 0.196
O 2i 0.989 0.579 0.607
O 2i 0.614 0.787 0.194
O 2i 0.334 0.565 0.329
O 2i 0.707 0.727 0.531
O 2i 0.350 0.560 0.607
Eu has 7 or 8 O at 2.20–2.56 Å; Nb has 6 O at 1.83–2.28 Å; Cr has 6 O at 1.94–2.13 Å.

The lowest states of the two searches for EuNb5O14, in the potential:
group  atoms  Å³/atom  meV/atom
P-1       40    11.78       0.0
P-1       40    11.75       2.3
P1        40    11.82       4.9
Pc        40    12.21       5.0
Pc        40    12.16       7.4
Pc        40    12.25       9.3
P2        40    11.77       9.6
P2        40    11.69      10.8
P1        40    11.78      13.5
P1        40    12.15      15.5
P1        40    12.24      17.5
P1        40    12.24      17.5

The lowest of them:
P-1; a 4.849, b 5.546, c 17.746, α 98.9, β 92.4, γ 90.5
Eu 2i 0.269 0.424 0.922
Nb 2i 0.304 0.603 0.752
Nb 2i 0.778 0.101 0.757
Nb 2i 0.773 0.380 0.597
Nb 2i 0.252 0.883 0.599
Nb 2i 0.730 0.921 0.935
O 2i 0.566 0.627 0.576
O 2i 0.459 0.128 0.576
O 2i 0.092 0.568 0.645
O 2i 0.957 0.073 0.646
O 2i 0.461 0.899 0.706
O 2i 0.601 0.398 0.708
O 2i 0.990 0.849 0.776
O 2i 0.094 0.359 0.788
O 2i 0.620 0.157 0.851
O 2i 0.471 0.710 0.847
O 2i 0.078 0.054 0.936
O 2i 0.855 0.604 0.942
O 2i 0.433 0.785 0.002
O 2i 0.097 0.748 0.501
Eu has 8 O at 2.27–2.53 Å; Nb has 6 O at 1.78–2.20 Å.

The lowest states of the two searches for Eu2Nb2Cr2O11, in the potential:
group  atoms  Å³/atom  meV/atom
P1        34    11.12       0.0
P1        34    11.13       0.5
P1        34    11.12       3.8
P-1       34    11.34       5.5
P-1       34    11.18       6.4
P1        34    11.19       7.2
P1        34    11.19       7.2
P1        17    11.19       7.7
C2/m      17    11.17       8.0
P-1       17    11.01       8.5
P1        17    11.24      13.1
P1        34    11.20      13.3

The lowest of them:
P1; a 6.033, b 6.043, c 11.711, α 90.2, β 90.5, γ 117.7
Eu 0.160 0.320 0.950
Eu 0.842 0.685 0.036
Eu 0.167 0.326 0.491
Eu 0.503 0.997 0.496
Nb 0.542 0.328 0.749
Nb 0.157 0.707 0.750
Nb 0.840 0.291 0.241
Nb 0.463 0.668 0.241
Cr 0.841 0.676 0.493
Cr 0.500 0.004 0.996
Cr 0.827 0.994 0.745
Cr 0.167 0.993 0.248
O 0.182 0.729 0.918
O 0.224 0.047 0.079
O 0.175 0.062 0.765
O 0.353 0.523 0.768
O 0.852 0.980 0.575
O 0.537 0.367 0.578
O 0.127 0.662 0.579
O 0.811 0.673 0.747
O 0.890 0.338 0.763
O 0.502 0.979 0.707
O 0.542 0.315 0.918
O 0.539 0.671 0.411
O 0.120 0.944 0.414
O 0.496 0.018 0.282
O 0.636 0.474 0.211
O 0.776 0.966 0.914
O 0.826 0.279 0.075
O 0.461 0.692 0.074
O 0.111 0.652 0.219
O 0.187 0.323 0.284
O 0.830 0.947 0.221
O 0.836 0.371 0.409
Eu has 7 to 9 O at 2.30–2.75 Å; Nb has 7 O at 1.93–2.11 Å; Cr has 6 O at 1.90–2.17 Å.

The lowest states of the two searches for Eu3Nb2CrO11, in the potential:
group  atoms  Å³/atom  meV/atom
C2/c      34    11.63       0.0
Cc        34    11.63       2.6
Cm        17    11.89       5.9
Cm        17    11.89       5.9
P-1       34    11.92       8.0
P1        34    11.79      11.0
P21/m     34    11.90      12.1
P-1       34    11.89      15.9
P-1       51    11.84      19.5
P-1       34    11.98      19.8
P1        17    11.98      19.9
P-1       34    11.73      21.5

The lowest of them:
C2/c; a 10.693, b 6.441, c 12.061, α 90.0, β 107.8, γ 90.0
Eu 4d 0.250 0.250 0.500
Eu 8f 0.436 0.740 0.546
Nb 8f 0.194 0.567 0.251
Cr 4e 0.500 0.597 0.250
O 8f 0.361 0.387 0.254
O 4e 0.000 0.573 0.250
O 8f 0.622 0.955 0.582
O 8f 0.956 0.891 0.579
O 8f 0.254 0.908 0.581
O 8f 0.164 0.260 0.275
Eu has 7 or 8 O at 2.28–2.63 Å; Nb has 7 O at 1.94–2.14 Å; Cr has 6 O at 1.97–2.02 Å.

The lowest states of the two searches for EuNb2CrO7, in the potential:
group  atoms  Å³/atom  meV/atom
P-1       22    12.66       0.0
P-1       22    12.66       0.0
C2        22    12.65       0.4
Ama2      22    12.26      19.9
Ama2      22    12.26      23.5
Ama2      22    12.26      23.5
P-1       22    11.04      25.2
P-1       22    11.04      25.2
P1        22    11.78      29.5
P1        22    11.78      29.5
P-1       44    11.90      39.8
P-1       44    11.89      39.8

The lowest of them:
P-1; a 7.137, b 7.151, c 7.174, α 108.1, β 102.8, γ 117.5
Eu 2i 0.716 0.923 0.634
Nb 2i 0.692 0.970 0.136
Nb 2i 0.806 0.526 0.859
Cr 2i 0.838 0.535 0.376
O 2i 0.015 0.414 0.825
O 2i 0.073 0.881 0.585
O 2i 0.684 0.684 0.003
O 2i 0.295 0.487 0.411
O 2i 0.414 0.811 0.823
O 2i 0.451 0.802 0.248
O 2i 0.901 0.138 0.035
Eu has 9 O at 2.47–2.81 Å; Nb has 6 O at 1.87–2.15 Å; Cr has 4 O at 1.98–1.99 Å.

The lowest states of the two searches for Eu2Nb4CrO14, in the potential:
group  atoms  Å³/atom  meV/atom
P-1       21    12.95       0.0
P1        21    13.05       1.1
P1        21    13.05       1.1
P1        42    13.06       1.3
P1        42    12.53       3.3
P1        42    13.08       3.4
P1        42    13.05       5.5
P-1       42    12.60       6.4
P1        42    12.43       8.3
P1        42    12.68       9.1
P1        42    12.76      13.7
P1        42    12.77      16.4

The lowest of them:
P-1; a 5.136, b 6.598, c 8.863, α 102.2, β 98.6, γ 107.9
Eu 2i 0.960 0.365 0.769
Nb 2i 0.260 0.201 0.119
Nb 2i 0.252 0.908 0.680
Cr 1h 0.500 0.500 0.500
O 2i 0.201 0.426 0.043
O 2i 0.358 0.955 0.215
O 2i 0.848 0.689 0.677
O 2i 0.164 0.001 0.909
O 2i 0.192 0.151 0.642
O 2i 0.353 0.660 0.792
O 2i 0.706 0.270 0.504
Eu has 7 O at 2.28–2.63 Å; Nb has 6 O at 1.81–2.23 Å; Cr has 4 O at 2.05–2.10 Å.
